# Inelastic neutron scattering: Y2Si3Se3F30, polymorph S838

The nominal charges in Y2Si3Se3F30 are Y +3, Si +4, Se +4 and F -1.

Inelastic neutron scattering of polymorph S838: peaks of a powder's coherent one-phonon spectrum at 20 K, from the learned potential's phonons, averaged over Q from 2 to 10 1/Å
A peak is a bin, 1.30 meV wide, that stands over three combined standard errors above the dip between it and any higher one. The search starts after the first bin that lies wholly above 0.1 THz, and at most the ten highest are listed. The spectrum is highest at 1.9 meV, with S = 0.5126 ±0.0082, but that bin doesn't pass this test, so the table omits it.
| Energy (meV) | THz | S (fm² per meV and atom) | Standard error of S over ten batches of directions |
| --- | --- | --- | --- |
| 17.5 | 4.24 | 0.0637 | ±0.0008 |
| 22.7 | 5.50 | 0.0311 | ±0.0007 |
| 25.3 | 6.13 | 0.0414 | ±0.0006 |
| 29.2 | 7.07 | 0.0368 | ±0.0006 |
| 33.1 | 8.01 | 0.0774 | ±0.0007 |
| 48.7 | 11.78 | 0.0460 | ±0.0006 |
| 53.9 | 13.04 | 0.0126 | ±0.0004 |
| 89.0 | 21.53 | 0.0121 | ±0.0002 |
| 94.2 | 22.78 | 0.0100 | ±0.0002 |
| 99.4 | 24.04 | 0.0166 | ±0.0002 |

Limits and warnings
The bars cover the sampling alone. Incoherent scattering, absorption, scattering by several phonons and the modes' widths are left out, as is which Q and E an instrument can reach.
For these phonons DFT's structure of S838 was relaxed afresh in the learned potential, which changed it by 5.6% in volume and up to 0.26 Å in an atom's place. The phonons are those of the result, which can differ from the search's structure too.
With the force constants interpolated between the supercell's own wave vectors, S838 has imaginary modes down to 0.46i THz, which are left out of any sum that meets them. At q = (−1/17, 2/17, −6/17) in the conventional cell's reciprocal axes, interpolation gives 0.46i THz, and a supercell that holds that wave vector gives 0.22 THz. So that mode is an artefact of the interpolation. False softness tends to overstate the atoms' thermal motion, and makes other values that hang on the lowest modes less sure.
In S838 68% of the rms force at 300 K isn't harmonic, so its values at that temperature and above are rough.
For F in S838 43% of the rms force isn't harmonic at 100 K, so that element's motion is rough from there.
No separate long-range electric term is added to the phonons, so the splitting of longitudinal from transverse optical modes is missing at Γ and rough near it.

Wall time and hardware
The phonons, the pair distributions and the neutron spectra together, in the learned potential, for S838 (38 atoms in the cell): 61 s on one H100 and 20 CPU cores, both shared with up to five other calculations.
